# A search for the first reaction for S1: Na5SbO

Its self-consistent runs, the preliminary ones and those for corrections included. Energies and band edges depend on the cutoff and k-points, and different programs and functionals share no zero
| Program | Functional | Cutoff (eV) | Cell | Å³/atom | k-points | Energy (eV) | Pressure (GPa) | Largest force (eV/Å) |
| --- | --- | --- | --- | --- | --- | --- | --- | --- |
| VASP | r2scan+rvv10 (spin) | 500 | Na2O1 | 13.767 | 10 | −16.54426 |  | 0.0000 |
| VASP | r2scan+rvv10 | 600 | Na2O1 | 13.576 | 8 | −16.54384 | −0.017 | 0.0000 |
| VASP | r2scan+rvv10 | 600 | Na2O1 | 13.576 | 29 | −16.54560 | 0.182 | 0.0000 |
| VASP | r2scan+rvv10 (spin) | 500 | Na6Sb2 | 29.037 | 8 | −74.83797 |  | 0.0082 |
| VASP | r2scan+rvv10 | 600 | Na6Sb2 | 28.621 | 8 | −74.84771 | −0.001 | 0.0019 |
| VASP | r2scan+rvv10 | 600 | Na6Sb2 | 28.621 | 21 | −74.87872 | 0.055 | 0.0013 |
| VASP | r2scan+rvv10 (spin) | 500 | Na1N3 | 14.391 | 24 | −30.93389 |  | 0.2058 |
| VASP | r2scan+rvv10 | 600 | Na1N3 | 13.384 | 20 | −30.97904 | −0.081 | 0.0363 |
| VASP | r2scan+rvv10 | 600 | Na1N3 | 13.347 | 20 | −30.97900 | 0.048 | 0.0034 |
| VASP | r2scan+rvv10 | 600 | Na1N3 | 13.347 | 115 | −30.97871 | −0.007 | 0.0028 |
| VASP | r2scan+rvv10 (spin) | 500 | Na12Sb4O12 | 15.116 | 4 | −258.58635 |  | 0.0434 |
| VASP | r2scan+rvv10 | 600 | Na12Sb4O12 | 14.816 | 3 | −258.61634 | −0.005 | 0.0098 |
| VASP | r2scan+rvv10 | 600 | Na12Sb4O12 | 14.816 | 8 | −258.62326 | 0.049 | 0.0208 |
